# A search for the whole electrode reaction for S64: NaLi6Cr8CuO28

Its self-consistent runs, the preliminary ones and those for corrections included. Energies and band edges depend on the cutoff and k-points, and different programs and functionals share no zero
| Program | Functional | Cutoff (eV) | Cell | Å³/atom | k-points | Energy (eV) | Pressure (GPa) | Largest force (eV/Å) |
| --- | --- | --- | --- | --- | --- | --- | --- | --- |
| VASP | r2scan+rvv10 (spin) | 500 | Cr2O4 | 9.446 | 15 | −69.44684 |  | 0.5802 |
| VASP | r2scan+rvv10 (spin) | 600 | Cr2O4 | 9.347 | 24 | −69.55404 | 0.159 | 0.0104 |
| VASP | r2scan+rvv10 | 500 | Cr2O4 | 9.347 | 36 | −67.06453 |  | 0.4733 |
| VASP | r2scan+rvv10 (spin) | 500 | Cr2O4 | 9.347 | 36 | −69.50842 |  | 0.0402 |
| VASP | r2scan+rvv10 (spin) | 500 | Cr2O4 | 9.347 | 36 | −69.07031 |  | 0.0189 |
| VASP | r2scan+rvv10 (spin) | 500 | Cr4O8 | 9.347 | 27 | −138.33828 |  | 0.5509 |
| VASP | r2scan+rvv10 (spin) | 500 | Cr2O4 | 9.347 | 36 | −69.50250 |  | 0.0164 |
| VASP | r2scan+rvv10 (spin) | 500 | Cr4O8 | 9.347 | 28 | −138.38355 |  | 0.1858 |
| VASP | r2scan+rvv10 (spin) | 500 | Cr4O8 | 9.347 | 20 | −138.32255 |  | 0.5496 |
| VASP | r2scan+rvv10 (spin) | 500 | Cr2O4 | 10.667 | 33 | −68.79815 |  | 0.2760 |
| VASP | r2scan+rvv10 (spin) | 500 | Cr2O4 | 10.667 | 33 | −68.33418 |  | 0.6252 |
| VASP | r2scan+rvv10 (spin) | 500 | Cr4O8 | 10.667 | 18 | −136.88034 |  | 0.5671 |
| VASP | r2scan+rvv10 (spin) | 600 | Cr4O8 | 9.329 | 15 | −138.52762 | 0.012 | 0.0085 |
| VASP | r2scan+rvv10 (spin) | 600 | Cr2O4 | 9.347 | 90 | −69.55144 | 0.165 | 0.0389 |
| VASP | r2scan+rvv10 (spin) | 600 | Cr4O8 | 9.329 | 50 | −138.52613 | 0.019 | 0.0126 |
| VASP | r2scan+rvv10 (spin) | 500 | Cr2Cu2O8 | 11.784 | 12 | −117.66604 |  | 0.3391 |
| VASP | r2scan+rvv10 (spin) | 600 | Cr2Cu2O8 | 11.363 | 18 | −117.73341 | −0.039 | 0.0259 |
| VASP | r2scan+rvv10 | 500 | Cr2Cu2O8 | 11.363 | 32 | −117.34737 |  | 0.2234 |
| VASP | r2scan+rvv10 (spin) | 500 | Cr2Cu2O8 | 11.363 | 32 | −117.71003 |  | 0.0407 |
| VASP | r2scan+rvv10 (spin) | 500 | Cr2Cu2O8 | 11.363 | 32 | −117.71237 |  | 0.3214 |
| VASP | r2scan+rvv10 (spin) | 500 | Cr2Cu2O8 | 11.363 | 32 | −117.71005 |  | 0.0414 |
| VASP | r2scan+rvv10 (spin) | 500 | Cr4Cu4O16 | 11.363 | 22 | −235.30461 |  | 0.0439 |
| VASP | r2scan+rvv10 (spin) | 500 | Cr2Cu2O8 | 12.967 | 24 | −116.40309 |  | 2.3623 |
| VASP | r2scan+rvv10 (spin) | 500 | Cr2Cu2O8 | 12.967 | 24 | −116.38290 |  | 2.1810 |
| VASP | r2scan+rvv10 (spin) | 500 | Cr2Cu2O8 | 12.967 | 24 | −116.40309 |  | 2.3639 |
| VASP | r2scan+rvv10 (spin) | 600 | Cr2Cu2O8 | 11.459 | 12 | −117.76580 | −0.053 | 0.0131 |
| VASP | r2scan+rvv10 (spin) | 600 | Cr2Cu2O8 | 11.459 | 32 | −117.76660 | −0.052 | 0.0125 |
| VASP | r2scan+rvv10 (spin) | 500 | Li12Cr6O24 | 12.686 | 6 | −376.55253 |  | 0.2661 |
| VASP | r2scan+rvv10 | 600 | Li12Cr6O24 | 12.293 | 4 | −376.80298 | 0.001 | 0.0077 |
| VASP | r2scan+rvv10 | 600 | Li12Cr6O24 | 12.293 | 12 | −376.80164 | −0.055 | 0.0204 |
| VASP | r2scan+rvv10 (spin) | 500 | Li8Cr8O28 | 12.017 | 6 | −413.57593 |  | 0.5898 |
| VASP | r2scan+rvv10 | 600 | Li8Cr8O28 | 11.197 | 4 | −414.15874 | −0.019 | 0.0289 |
| VASP | r2scan+rvv10 | 600 | Li8Cr8O28 | 11.197 | 17 | −414.15630 | −0.060 | 0.0321 |
| VASP | r2scan+rvv10 (spin) | 500 | Na8Cr8O28 | 14.284 | 7 | −406.46930 |  | 0.4384 |
| VASP | r2scan+rvv10 | 600 | Na8Cr8O28 | 13.567 | 6 | −406.82836 | 0.008 | 0.0196 |
| VASP | r2scan+rvv10 | 600 | Na8Cr8O28 | 13.567 | 19 | −406.82998 | 0.039 | 0.0199 |
| VASP | r2scan+rvv10 (spin) | 500 | Cr2O4 | 9.441 | 15 | −69.49959 |  | 0.0066 |
| VASP | r2scan+rvv10 (spin) | 600 | Cr2O4 | 9.351 | 24 | −69.55397 | 0.070 | 0.0089 |
| VASP | r2scan+rvv10 | 500 | Cr2O4 | 9.351 | 36 | −67.06224 |  | 0.4784 |
| VASP | r2scan+rvv10 (spin) | 500 | Cr2O4 | 9.351 | 36 | −69.50834 |  | 0.0333 |
| VASP | r2scan+rvv10 (spin) | 500 | Cr2O4 | 9.351 | 36 | −69.07006 |  | 0.0233 |
| VASP | r2scan+rvv10 (spin) | 500 | Cr4O8 | 9.351 | 18 | −138.33702 |  | 0.5544 |
| VASP | r2scan+rvv10 (spin) | 500 | Cr2O4 | 9.351 | 36 | −69.50260 |  | 0.0087 |
| VASP | r2scan+rvv10 (spin) | 500 | Cr4O8 | 9.351 | 28 | −138.38333 |  | 0.1787 |
| VASP | r2scan+rvv10 (spin) | 500 | Cr4O8 | 9.351 | 20 | −138.32241 |  | 0.5362 |
| VASP | r2scan+rvv10 (spin) | 500 | Cr2O4 | 10.671 | 33 | −68.79477 |  | 0.2730 |
| VASP | r2scan+rvv10 (spin) | 500 | Cr2O4 | 10.671 | 33 | −68.33126 |  | 0.6328 |
| VASP | r2scan+rvv10 (spin) | 500 | Cr4O8 | 10.671 | 18 | −136.87305 |  | 0.5643 |
| VASP | r2scan+rvv10 (spin) | 600 | Cr2O4 | 9.351 | 90 | −69.55148 | 0.059 | 0.0321 |
| VASP | r2scan+rvv10 (spin) | 500 | Li4Cr4O14 | 13.058 | 9 | −206.85701 |  | 0.4272 |
| VASP | r2scan+rvv10 | 600 | Li4Cr4O14 | 12.621 | 6 | −207.03394 | −0.110 | 0.0251 |
| VASP | r2scan+rvv10 | 600 | Li4Cr4O14 | 12.621 | 24 | −207.03532 | −0.237 | 0.0273 |
| VASP | r2scan+rvv10 (spin) | 500 | Na4Cr4O14 | 14.420 | 14 | −203.07774 |  | 0.5308 |
| VASP | r2scan+rvv10 | 600 | Na4Cr4O14 | 13.364 | 7 | −203.35813 | −0.019 | 0.0157 |
| VASP | r2scan+rvv10 | 600 | Na4Cr4O14 | 13.364 | 38 | −203.35886 | −0.043 | 0.0163 |
| VASP | r2scan+rvv10 (spin) | 500 | Li2O1 | 7.961 | 16 | −19.90133 |  | 0.0000 |
| VASP | r2scan+rvv10 | 600 | Li2O1 | 7.968 | 10 | −19.90801 | 0.002 | 0.0000 |
| VASP | r2scan+rvv10 | 600 | Li2O1 | 7.968 | 35 | −19.90823 | 0.003 | 0.0000 |
| VASP | r2scan+rvv10 (spin) | 500 | Li1Cr1O2 | 8.765 | 28 | −41.91269 |  | 0.0961 |
| VASP | r2scan+rvv10 (spin) | 600 | Li1Cr1O2 | 8.690 | 16 | −41.92983 | −0.056 | 0.0001 |
| VASP | r2scan+rvv10 | 500 | Li1Cr1O2 | 8.690 | 16 | −39.85148 |  | 0.3866 |
| VASP | r2scan+rvv10 (spin) | 500 | Li1Cr1O2 | 8.690 | 16 | −41.91296 |  | 0.0290 |
| VASP | r2scan+rvv10 (spin) | 500 | Li2Cr2O4 | 8.690 | 31 | −83.92947 |  | 0.2101 |
| VASP | r2scan+rvv10 (spin) | 500 | Li1Cr1O2 | 8.690 | 28 | −41.91355 |  | 0.0294 |
| VASP | r2scan+rvv10 (spin) | 500 | Li2Cr2O4 | 8.690 | 14 | −83.82981 |  | 0.0198 |
| VASP | r2scan+rvv10 (spin) | 500 | Li2Cr2O4 | 8.690 | 20 | −83.92643 |  | 0.2103 |
| VASP | r2scan+rvv10 (spin) | 500 | Li4Cr4O8 | 8.690 | 21 | −167.86086 |  | 0.2120 |
| VASP | r2scan+rvv10 (spin) | 500 | Li1Cr1O2 | 8.690 | 35 | −41.91367 |  | 0.0279 |
| VASP | r2scan+rvv10 (spin) | 600 | Li4Cr4O8 | 8.585 | 13 | −167.98502 | −0.003 | 0.0019 |
| VASP | r2scan+rvv10 (spin) | 500 | Na1Cr1O2 | 10.175 | 16 | −40.65340 |  | 0.0296 |
| VASP | r2scan+rvv10 (spin) | 600 | Na1Cr1O2 | 10.066 | 12 | −40.66643 | 0.055 | 0.0015 |
| VASP | r2scan+rvv10 | 500 | Na1Cr1O2 | 10.066 | 16 | −38.41214 |  | 0.3122 |
| VASP | r2scan+rvv10 (spin) | 500 | Na1Cr1O2 | 10.066 | 16 | −40.65571 |  | 0.0205 |
| VASP | r2scan+rvv10 (spin) | 500 | Na2Cr2O4 | 10.066 | 20 | −81.36118 |  | 0.1671 |
| VASP | r2scan+rvv10 (spin) | 500 | Na2Cr2O4 | 10.066 | 10 | −81.31122 |  | 0.0164 |
| VASP | r2scan+rvv10 (spin) | 500 | Na1Cr1O2 | 10.066 | 20 | −40.65530 |  | 0.0197 |
| VASP | r2scan+rvv10 (spin) | 500 | Na2Cr2O4 | 10.066 | 21 | −81.36236 |  | 0.1659 |
| VASP | r2scan+rvv10 (spin) | 500 | Na4Cr4O8 | 10.066 | 21 | −162.72545 |  | 0.1594 |
| VASP | r2scan+rvv10 (spin) | 500 | Na1Cr1O2 | 10.066 | 35 | −40.65579 |  | 0.0207 |
| VASP | r2scan+rvv10 (spin) | 600 | Na2Cr2O4 | 10.012 | 13 | −81.39979 | −0.259 | 0.0064 |
| VASP | r2scan+rvv10 (spin) | 600 | Na4Cr4O8 | 9.993 | 13 | −162.80026 | 0.020 | 0.0009 |
| VASP | r2scan+rvv10 (spin) | 500 | Cu1 | 11.454 | 20 | −10.59247 |  | 0.0000 |
| VASP | r2scan+rvv10 | 600 | Cu1 | 11.268 | 72 | −10.54407 | −0.086 | 0.0000 |
| VASP | r2scan+rvv10 (spin) | 500 | Cu1 | 11.268 | 120 | −10.55269 |  | 0.0000 |
| VASP | r2scan+rvv10 | 500 | Cu1 | 11.268 | 120 | −10.55269 |  | 0.0000 |
| VASP | r2scan+rvv10 | 600 | Cu1 | 11.268 | 286 | −10.54507 | 0.047 | 0.0000 |
